# A search under pressure: ErAs3O9

DFT here is VASP in r²SCAN+rVV10.

S2 at 5 GPa, as DFT relaxed it:
P-3m1; a 8.297, b 8.297, c 4.770, α 90.0, β 90.0, γ 120.0
Er 2d 0.333 0.667 0.007
As 6h 0.672 0.000 0.500
O 6i 0.458 0.917 0.287
O 6i 0.873 0.746 0.715
O 6i 0.212 0.424 0.717
Er has 6 O at 2.22–2.24 Å; As has 6 O at 1.78–1.85 Å.

VASP's OSZICAR for S2 at 5 GPa, and the stress from its OUTCAR, to which the script adds a correction for the finite basis (the Pulay stress):
       N       E                     dE             d eps       ncg     rms          rms(c)
DAV:   1    -0.305998520005E+03   -0.30600E+03   -0.59992E+00  5040   0.192E+01    0.303E+00
DAV:   2    -0.306029523831E+03   -0.31004E-01   -0.49107E-01  4365   0.415E+00    0.166E+00
DAV:   3    -0.306032850154E+03   -0.33263E-02   -0.95540E-02  5775   0.190E+00    0.541E-01
DAV:   4    -0.306033063065E+03   -0.21291E-03   -0.29294E-03  5310   0.396E-01    0.122E-01
DAV:   5    -0.306033038923E+03    0.24142E-04   -0.52033E-04  5670   0.153E-01    0.545E-02
DAV:   6    -0.306033062902E+03   -0.23979E-04   -0.12796E-04  5025   0.555E-02    0.144E-02
DAV:   7    -0.306033065709E+03   -0.28068E-05   -0.16573E-05  2940   0.329E-02
   1 F= -.30603307E+03 E0= -.30603307E+03  d E =-.524961E-19
  in kB      47.95699    47.95699    47.55487    -0.00000     0.00000     0.00000
  external pressure =       47.82 kB  Pullay stress =        0.00 kB

S1 at 5 GPa, as DFT relaxed it:
R-3m; a 8.302, b 8.302, c 14.389, α 90.0, β 90.0, γ 120.0
Er 6c 0.333 0.667 0.998
As 18g 0.333 0.334 0.167
O 18h 0.127 0.254 0.098
O 18h 0.210 0.420 0.904
O 18h 0.210 0.421 0.241
Er has 6 O at 2.23 Å; As has 6 O at 1.79–1.85 Å.

VASP's OSZICAR for S1 at 5 GPa, and the stress from its OUTCAR, to which the script adds a correction for the finite basis (the Pulay stress):
       N       E                     dE             d eps       ncg     rms          rms(c)
DAV:   1    -0.305996335001E+03   -0.30600E+03   -0.58647E+00  5865   0.190E+01    0.299E+00
DAV:   2    -0.306028226343E+03   -0.31891E-01   -0.48446E-01  5235   0.405E+00    0.165E+00
DAV:   3    -0.306030813365E+03   -0.25870E-02   -0.90753E-02  6720   0.186E+00    0.541E-01
DAV:   4    -0.306030948189E+03   -0.13482E-03   -0.30706E-03  6105   0.406E-01    0.137E-01
DAV:   5    -0.306030908051E+03    0.40137E-04   -0.61816E-04  6735   0.172E-01    0.610E-02
DAV:   6    -0.306030927041E+03   -0.18989E-04   -0.13503E-04  6150   0.581E-02    0.175E-02
DAV:   7    -0.306030935100E+03   -0.80592E-05   -0.14164E-05  3375   0.294E-02    0.103E-02
DAV:   8    -0.306030944372E+03   -0.92719E-05   -0.24871E-06  3120   0.162E-02    0.401E-03
DAV:   9    -0.306030945062E+03   -0.69066E-06   -0.13939E-06  2775   0.135E-02
   1 F= -.30603095E+03 E0= -.30603095E+03  d E =-.606596E-38
  in kB      48.12734    48.12734    47.72859     0.00000     0.00000    -0.00000
  external pressure =       47.99 kB  Pullay stress =        0.00 kB

S8 at 5 GPa, as DFT relaxed it:
R-3m; a 8.290, b 8.290, c 14.240, α 90.0, β 90.0, γ 120.0
Er 6c 0.333 0.667 0.331
As 18g 0.673 0.667 0.167
O 18h 0.580 0.790 0.097
O 18h 0.751 0.876 0.240
O 18h 0.125 0.249 0.907
Er has 6 O at 2.23–2.24 Å; As has 6 O at 1.79–1.85 Å.

VASP's OSZICAR for S8 at 5 GPa, and the stress from its OUTCAR, to which the script adds a correction for the finite basis (the Pulay stress):
       N       E                     dE             d eps       ncg     rms          rms(c)
DAV:   1    -0.305766248887E+03   -0.30577E+03   -0.58954E+00  5940   0.191E+01    0.297E+00
DAV:   2    -0.305801958558E+03   -0.35710E-01   -0.50805E-01  5145   0.415E+00    0.166E+00
DAV:   3    -0.305804526582E+03   -0.25680E-02   -0.92349E-02  6780   0.190E+00    0.520E-01
DAV:   4    -0.305804560119E+03   -0.33537E-04   -0.31904E-03  6120   0.427E-01    0.126E-01
DAV:   5    -0.305804499353E+03    0.60766E-04   -0.65974E-04  7020   0.170E-01    0.544E-02
DAV:   6    -0.305804523645E+03   -0.24292E-04   -0.13700E-04  5925   0.583E-02    0.163E-02
DAV:   7    -0.305804531042E+03   -0.73968E-05   -0.13259E-05  3330   0.282E-02
   1 F= -.30580453E+03 E0= -.30580453E+03  d E =-.370580E-20
  in kB      48.28600    48.28600    47.15196     0.00000     0.00000     0.00000
  external pressure =       47.91 kB  Pullay stress =        0.00 kB

ErAsO4 at 5 GPa, as DFT relaxed it:
I41/a (origin choice 1); a 4.907, b 4.907, c 10.919, α 90.0, β 90.0, γ 90.0
Er 4a 0.000 0.000 0.000
As 4b 0.500 0.500 0.000
O 16f 0.151 0.747 0.419
Er has 8 O at 2.27–2.33 Å; As has 4 O at 1.69 Å.

VASP's OSZICAR for ErAsO4 at 5 GPa, and the stress from its OUTCAR, to which the script adds a correction for the finite basis (the Pulay stress):
       N       E                     dE             d eps       ncg     rms          rms(c)
DAV:   1    -0.174331571565E+03   -0.17433E+03   -0.36845E+00  9228   0.228E+01    0.298E+00
DAV:   2    -0.174313706994E+03    0.17865E-01   -0.29856E-01  9036   0.620E+00    0.154E+00
DAV:   3    -0.174316366524E+03   -0.26595E-02   -0.60436E-02  9924   0.216E+00    0.596E-01
DAV:   4    -0.174316102545E+03    0.26398E-03   -0.38769E-03  9427   0.544E-01    0.185E-01
DAV:   5    -0.174316026241E+03    0.76303E-04   -0.26146E-04  9700   0.223E-01    0.374E-02
DAV:   6    -0.174316022372E+03    0.38691E-05   -0.45304E-05  8300   0.609E-02    0.136E-02
DAV:   7    -0.174316020024E+03    0.23480E-05   -0.34594E-06  4604   0.348E-02
   1 F= -.17431602E+03 E0= -.17431602E+03  d E =-.120167E-14
  in kB      48.50730    48.50730    48.26825     0.00081     0.00000    -0.00000
  external pressure =       48.43 kB  Pullay stress =        0.00 kB

As2O5 at 5 GPa, as DFT relaxed it:
P-1; a 4.726, b 4.792, c 7.064, α 102.4, β 107.6, γ 100.4
As 2i 0.678 0.211 0.320
As 2i 0.811 0.417 0.804
O 2i 0.591 0.089 0.848
O 2i 0.164 0.358 0.951
O 2i 0.441 0.475 0.672
O 2i 0.798 0.168 0.563
O 2i 0.001 0.261 0.262
As has 4 or 6 O at 1.67–1.86 Å.

VASP's OSZICAR for As2O5 at 5 GPa, and the stress from its OUTCAR, to which the script adds a correction for the finite basis (the Pulay stress):
       N       E                     dE             d eps       ncg     rms          rms(c)
DAV:   1    -0.131882195405E+03   -0.13188E+03   -0.33105E+00 10420   0.211E+01    0.186E+00
DAV:   2    -0.131888154602E+03   -0.59592E-02   -0.32361E-01 11588   0.675E+00    0.865E-01
DAV:   3    -0.131890386777E+03   -0.22322E-02   -0.47137E-02 11420   0.230E+00    0.370E-01
DAV:   4    -0.131890636551E+03   -0.24977E-03   -0.66554E-03 10468   0.126E+00    0.114E-01
DAV:   5    -0.131890716471E+03   -0.79920E-04   -0.13886E-03  9964   0.870E-01    0.301E-02
DAV:   6    -0.131890785497E+03   -0.69026E-04   -0.69235E-04 10580   0.366E-01    0.182E-02
DAV:   7    -0.131890815470E+03   -0.29974E-04   -0.25070E-04  9452   0.273E-01    0.104E-02
DAV:   8    -0.131890824378E+03   -0.89079E-05   -0.66775E-05  7484   0.146E-01    0.386E-03
DAV:   9    -0.131890830535E+03   -0.61564E-05   -0.45409E-05  6740   0.671E-02    0.234E-03
DAV:  10    -0.131890831131E+03   -0.59643E-06   -0.10637E-05  6308   0.477E-02
   1 F= -.13189083E+03 E0= -.13189083E+03  d E =-.668178E-23
  in kB      47.92532    47.88457    47.86045     0.08761     0.18152    -0.26017
  external pressure =       47.89 kB  Pullay stress =        0.00 kB
